# Thermoelectric transport: KRbNb3TlO9, polymorph S1464

The nominal charges in KRbNb3TlO9 are K +1, Rb +1, Nb +5, Tl +1 and O -2.

Seebeck coefficient from the bands alone at 300 K, by net doping, for S1464 with a gap of 4.48 eV, in μV/K (VASP, r²SCAN without spin–orbit coupling; BoltzTraP2; ± is the largest change with a tenth of the k-points left out)
| State | Carriers | 10¹⁸ per cm³ | 10¹⁹ | 10²⁰ | 10¹⁹, with the rate following the density of states |
| --- | --- | --- | --- | --- | --- |
| S1464 | holes (too heavy for band transport) | +652 | +453 ± 1 | +253 | +426 |
| S1464 | electrons (too heavy for band transport) | −707 | −509 ± 1 | −311 | −466 |

No power factor or zT
Neither is given for holes and electrons, since their scattering wasn't calculated.
